# A search for the first reaction for F1-1: Li4MgN2O8

Its self-consistent runs, the preliminary ones and those for corrections included. Energies and band edges depend on the cutoff and k-points, and different programs and functionals share no zero
| Program | Functional | Cutoff (eV) | Cell | Å³/atom | k-points | Energy (eV) | Pressure (GPa) | Largest force (eV/Å) |
| --- | --- | --- | --- | --- | --- | --- | --- | --- |
| VASP | r2scan+rvv10 (spin) | 500 | Li2O1 | 7.961 | 16 | −19.90133 |  | 0.0000 |
| VASP | r2scan+rvv10 | 600 | Li2O1 | 7.968 | 10 | −19.90801 | 0.002 | 0.0000 |
| VASP | r2scan+rvv10 | 600 | Li2O1 | 7.968 | 35 | −19.90823 | 0.003 | 0.0000 |
| VASP | r2scan+rvv10 (spin) | 500 | Mg1O1 | 9.263 | 16 | −15.89598 |  | 0.0000 |
| VASP | r2scan+rvv10 | 600 | Mg1O1 | 9.173 | 16 | −15.89379 | 0.041 | 0.0000 |
| VASP | r2scan+rvv10 | 600 | Mg1O1 | 9.173 | 47 | −15.89402 | 0.042 | 0.0000 |
| VASP | r2scan+rvv10 (spin) | 500 | Li2N2O6 | 9.478 | 13 | −71.46909 |  | 0.1418 |
| VASP | r2scan+rvv10 | 600 | Li2N2O6 | 9.217 | 10 | −71.52427 | 0.032 | 0.0061 |
| VASP | r2scan+rvv10 | 600 | Li2N2O6 | 9.217 | 32 | −71.52429 | −0.193 | 0.0062 |
| VASP | r2scan+rvv10 | 600 | C1O2 | 650.000 | 1 | −25.19197 | −0.000 | 0.0070 |
| VASP | r2scan+rvv10 | 600 | C1O2 | 650.000 | 1 | −25.19196 | −0.000 | 0.0071 |
| VASP | r2scan+rvv10 (spin) | 500 | C4O8 | 17.268 | 4 | −101.83379 |  | 0.3835 |
| VASP | r2scan+rvv10 | 600 | C4O8 | 13.412 | 4 | −102.13509 | −0.075 | 0.0238 |
| VASP | r2scan+rvv10 | 600 | C4O8 | 13.446 | 4 | −102.13466 | −0.008 | 0.0006 |
| VASP | r2scan+rvv10 | 600 | C4O8 | 13.446 | 15 | −102.13500 | −0.185 | 0.0004 |
| VASP | r2scan+rvv10 (spin) | 500 | C4O8 | 14.733 | 6 | −102.00402 |  | 0.3249 |
| VASP | r2scan+rvv10 | 600 | C4O8 | 13.441 | 4 | −102.13432 | −0.038 | 0.0099 |
| VASP | r2scan+rvv10 | 600 | C4O8 | 13.441 | 15 | −102.13514 | −0.208 | 0.0097 |
| VASP | r2scan+rvv10 (spin) | 500 | C2O4 | 14.759 | 18 | −50.96311 |  | 0.3321 |
| VASP | r2scan+rvv10 | 600 | C2O4 | 13.429 | 15 | −51.01568 | −0.078 | 0.0307 |
| VASP | r2scan+rvv10 | 600 | C2O4 | 13.429 | 60 | −51.01582 | −0.232 | 0.0301 |
| VASP | r2scan+rvv10 (spin) | 500 | Li4C2O6 | 9.665 | 15 | −95.10647 |  | 0.1235 |
| VASP | r2scan+rvv10 | 600 | Li4C2O6 | 9.506 | 9 | −95.16043 | −0.010 | 0.0059 |
| VASP | r2scan+rvv10 | 600 | Li4C2O6 | 9.506 | 55 | −95.15992 | −0.152 | 0.0058 |
